# Charges and bonding: Hg2Ge3Ru3Pb4F44, polymorph S150

The nominal charges in Hg2Ge3Ru3Pb4F44 are Hg +2, Ge +4, Ru +4, Pb +4 and F -1.

Charges and bonding of Hg2Ge3Ru3Pb4F44 in polymorph S150
Structure: S150 (P1), 56 atoms
Spins: collinear, with opposed sublattices, the lowest order found in this cell; U − J: Ru 2.1 eV, as calculated in VASP for this composition, chosen within the range tried to match HSE06's moment
Method: Bader basins of the density in r²SCAN+U with rVV10, by critic2

Bader charges (e) and basin volumes (Å³), as each element's mean (± is the change with lighter settings and to HSE06, and at least 0.01)
Hg: +1.48 ± 0.04, nominal charge +2, volume 17.4, sites from +1.46 to +1.49
Ge: +2.78 ± 0.02, nominal charge +4, volume 5.9, sites from +2.76 to +2.80
Ru: +2.46 ± 0.02, nominal charge +4, volume 9.7, sites from +2.28 to +2.57
Pb: +2.28 ± 0.05, nominal charge +4, volume 15.0, sites from +1.72 to +2.51
F: -0.63 ± 0.01, nominal charge -1, volume 14.4, sites from -0.75 to -0.44
Nominal charges are assumed with the formula, for every polymorph alike, and need not be this structure's oxidation states

Hirshfeld charges (e), as each element's mean
Hg +0.71, Ge +0.68, Ru +0.83, Pb +0.73, F -0.20

Least density on the line between neighbours (e/Å³), as a mean, with their mean distance and the ELF there
Ru–F: 0.96 at 1.89 Å, ELF 0.21
Ge–F: 0.88 at 1.79 Å, ELF 0.30
Pb–F: 0.52 at 2.23 Å, ELF 0.19
Hg–F: 0.33 at 2.34 Å, ELF 0.08

Range of the smooth density's electrostatic energy at the nuclei, among each element's sites (eV; not core levels: no exchange, correlation or one-centre terms)
Hg 0.41, Ge 0.37, Ru 1.71, Pb 0.96, F 1.68

Moments of 0.1 μB or more, in spheres (radii F 0.77 Å, Ru 0.82 Å; the spin outside is missed, so projected moments can be larger)
Ru +1.12, +1.56, -1.59; F +0.16, +0.16, +0.13, +0.17, -0.15, +0.16, +0.10, -0.13, -0.13

Wall time and hardware
r²SCAN+rVV10+U, self-consistent (for the charges), in VASP at 600 eV, 56 atoms of S150 (P1), 8 k-points, 304 bands: 5063 s on 16 CPU cores (Intel(R) Xeon(R) Processor @ 2.80GHz)
r²SCAN+rVV10+U, ELF of converged orbitals (for the charges), in VASP at 600 eV, 56 atoms of S150 (P1), 8 k-points, 304 bands: 32 s on 16 CPU cores (Intel(R) Xeon(R) Processor @ 2.80GHz)
r²SCAN+U, self-consistent (for the charges' error bars), in VASP at 500 eV, 56 atoms of S150 (P1), 2 k-points, 304 bands: 784 s on 16 CPU cores (Intel(R) Xeon(R) Processor)
HSE06, self-consistent from converged r²SCAN+U orbitals (for the charges' error bars), in VASP at 500 eV, 56 atoms of S150 (P1), 2 k-points, 264 bands: 3459 s on 16 CPU cores (Intel(R) Xeon(R) Processor)
Bader basins in critic2, 56 atoms of S150 (P1), grid 120×120×192: 9.7 s with 16 CPU threads (Intel(R) Xeon(R) Processor @ 2.80GHz)
Hirshfeld charges in critic2, 56 atoms of S150 (P1), grid 120×120×192: 16.4 s with 16 CPU threads (Intel(R) Xeon(R) Processor @ 2.80GHz)
